# Thermodynamic integration for S1: Ba2Ge3Br16

Its self-consistent runs, the preliminary ones and those for corrections included. Energies and band edges depend on the cutoff and k-points, and different programs and functionals share no zero
| Program | Functional | Cutoff (eV) | Cell | Å³/atom | k-points | Energy (eV) | Pressure (GPa) | Largest force (eV/Å) |
| --- | --- | --- | --- | --- | --- | --- | --- | --- |
| VASP | r2scan+rvv10 | 600 | Ba4Ge6Br32 | 35.648 | 5 | −657.29603 | 0.018 | 0.0454 |
| VASP | r2scan+rvv10 | 600 | Ba8Ge12Br64 | 41.450 | 2 | −1307.14678 | 0.001 | 2.2158 |
| VASP | r2scan+rvv10 | 600 | Ba4Ge6Br32 | 40.367 | 3 | −652.16367 | 0.156 | 3.7318 |
| VASP | r2scan+rvv10 | 600 | Ba8Ge12Br64 | 49.020 | 2 | −1290.16643 | −0.408 | 4.6827 |
| VASP | r2scan+rvv10 | 600 | Ba4Ge6Br32 | 43.733 | 3 | −650.41968 | −0.686 | 3.6809 |
| VASP | r2scan+rvv10 | 600 | Ba8Ge12Br64 | 36.943 | 2 | −1309.24545 | 0.641 | 3.3173 |
| VASP | r2scan+rvv10 | 600 | Ba4Ge6Br32 | 49.674 | 3 | −646.24368 | −1.012 | 2.9161 |
| VASP | r2scan+rvv10 | 600 | Ba8Ge12Br64 | 50.972 | 2 | −1279.90765 | −1.180 | 3.2731 |
| VASP | r2scan+rvv10 | 600 | Ba4Ge6Br32 | 44.888 | 3 | −648.70512 | 0.453 | 4.5291 |
| VASP | r2scan+rvv10 | 600 | Ba8Ge12Br64 | 46.665 | 2 | −1278.44984 | −0.423 | 3.7716 |
| VASP | r2scan+rvv10 | 600 | Ba4Ge6Br32 | 54.437 | 3 | −634.57985 | −0.154 | 6.4102 |
| VASP | r2scan+rvv10 | 600 | Ba8Ge12Br64 | 35.610 | 2 | −1311.79580 | 0.076 | 1.4772 |
| VASP | r2scan+rvv10 | 600 | Ba4Ge6Br32 | 50.525 | 3 | −636.17868 | 0.452 | 3.7988 |
| VASP | r2scan+rvv10 | 600 | Ba8Ge12Br64 | 46.986 | 2 | −1297.15287 | −0.109 | 4.1067 |
